# Excerpts of the DFT runs: Ba5Eu2Se4O16

Calculated with VASP (r²SCAN+rVV10).

The nominal charges in Ba5Eu2Se4O16 are Ba +2, Eu +3, Se +4 and O -2.

VASP, the last line of OSZICAR for every state that had DFT:
polymorph S1, state S1, 54 atoms: 1 F= -.85228466E+03 E0= -.85227712E+03  d E =-.150806E-01  mag=    24.0000
    E0 / atoms = -852.27712 / 54 = -15.78291 eV
polymorph S2, state S2, 54 atoms: 1 F= -.85220356E+03 E0= -.85219616E+03  d E =-.147977E-01  mag=    24.0000
    E0 / atoms = -852.19616 / 54 = -15.78141 eV
polymorph S5, state S5, 54 atoms: 1 F= -.85213799E+03 E0= -.85213781E+03  d E =-.351176E-03  mag=    24.0000
    E0 / atoms = -852.13781 / 54 = -15.78033 eV
polymorph S3, state S3, 54 atoms: 1 F= -.85213341E+03 E0= -.85213166E+03  d E =-.350910E-02  mag=    24.0000
    E0 / atoms = -852.13166 / 54 = -15.78022 eV
polymorph S4, state S4, 54 atoms: 1 F= -.85212761E+03 E0= -.85212738E+03  d E =-.443878E-03  mag=    24.0000
    E0 / atoms = -852.12738 / 54 = -15.78014 eV
polymorph S7, state S7, 54 atoms: 1 F= -.85211532E+03 E0= -.85211521E+03  d E =-.214270E-03  mag=    24.0000
    E0 / atoms = -852.11521 / 54 = -15.77991 eV
polymorph S6, state S6, 54 atoms: 1 F= -.85211765E+03 E0= -.85210959E+03  d E =-.161205E-01  mag=    24.0000
    E0 / atoms = -852.10959 / 54 = -15.77981 eV
polymorph S11, state S11, 54 atoms: 1 F= -.85210566E+03 E0= -.85210558E+03  d E =-.160418E-03  mag=    24.0000
    E0 / atoms = -852.10558 / 54 = -15.77973 eV
polymorph S8, state S8, 54 atoms: 1 F= -.85206214E+03 E0= -.85206174E+03  d E =-.804201E-03  mag=    24.0000
    E0 / atoms = -852.06174 / 54 = -15.77892 eV

VASP's OSZICAR for state S1:
       N       E                     dE             d eps       ncg     rms           ort
SDA:   1    -0.850301691733E+03   -0.85030E+03    0.00000E+00  2280   0.531E+01   0.000E+00
CGA:   2    -0.851358180271E+03   -0.10565E+01   -0.10565E+01  2280   0.215E+01  -0.527E-02
CGA:   3    -0.851862308318E+03   -0.50413E+00   -0.50320E+00  2280   0.678E+00   0.187E-01
CGA:   4    -0.852025880164E+03   -0.16357E+00   -0.16388E+00  2280   0.539E+00  -0.591E-02
CGA:   5    -0.852084660613E+03   -0.58780E-01   -0.58023E-01  2280   0.174E+00   0.432E-02
CGA:   6    -0.852126973816E+03   -0.42313E-01   -0.42406E-01  2280   0.197E+00  -0.162E-02
CGA:   7    -0.852159173839E+03   -0.32200E-01   -0.28240E-01  2280   0.811E-01  -0.747E-03
CGA:   8    -0.852169664997E+03   -0.10491E-01   -0.99798E-02  2280   0.531E-01   0.164E-02
CGA:   9    -0.852176879198E+03   -0.72142E-02   -0.70623E-02  2280   0.456E-01   0.353E-03
CGA:  10    -0.852182318336E+03   -0.54391E-02   -0.53793E-02  2280   0.421E-01   0.391E-03
CGA:  11    -0.852189384422E+03   -0.70661E-02   -0.70701E-02  2280   0.506E-01   0.376E-03
CGA:  12    -0.852198403154E+03   -0.90187E-02   -0.90144E-02  2280   0.647E-01   0.192E-02
CGA:  13    -0.852207178615E+03   -0.87755E-02   -0.85797E-02  2280   0.671E-01  -0.372E-03
CGA:  14    -0.852215525578E+03   -0.83470E-02   -0.84472E-02  2280   0.564E-01   0.668E-03
CGA:  15    -0.852223970241E+03   -0.84447E-02   -0.85487E-02  2280   0.590E-01   0.263E-02
CGA:  16    -0.852234311171E+03   -0.10341E-01   -0.10339E-01  2280   0.478E-01   0.267E-03
CGA:  17    -0.852243240400E+03   -0.89292E-02   -0.89030E-02  2280   0.380E-01   0.735E-03
CGA:  18    -0.852251305484E+03   -0.80651E-02   -0.80232E-02  2280   0.353E-01   0.665E-03
CGA:  19    -0.852258336030E+03   -0.70305E-02   -0.70487E-02  2280   0.264E-01  -0.501E-03
CGA:  20    -0.852264056034E+03   -0.57200E-02   -0.57380E-02  2280   0.237E-01  -0.311E-03
CGA:  21    -0.852268792380E+03   -0.47363E-02   -0.47365E-02  2280   0.196E-01  -0.239E-04
CGA:  22    -0.852272678981E+03   -0.38866E-02   -0.38936E-02  2280   0.133E-01  -0.225E-03
CGA:  23    -0.852275444573E+03   -0.27656E-02   -0.27699E-02  2280   0.105E-01  -0.701E-04
CGA:  24    -0.852277368733E+03   -0.19242E-02   -0.19241E-02  2280   0.786E-02   0.763E-05
CGA:  25    -0.852278693315E+03   -0.13246E-02   -0.13238E-02  2280   0.476E-02   0.269E-04
CGA:  26    -0.852279652420E+03   -0.95910E-03   -0.95773E-03  2280   0.347E-02   0.803E-04
CGA:  27    -0.852280345024E+03   -0.69260E-03   -0.69157E-03  2280   0.294E-02   0.865E-04
CGA:  28    -0.852280873722E+03   -0.52870E-03   -0.52951E-03  2280   0.221E-02   0.698E-04
CGA:  29    -0.852281329094E+03   -0.45537E-03   -0.45430E-03  2280   0.161E-02   0.646E-04
CGA:  30    -0.852281715123E+03   -0.38603E-03   -0.38347E-03  2280   0.146E-02   0.548E-04
CGA:  31    -0.852282023945E+03   -0.30882E-03   -0.30822E-03  2280   0.135E-02   0.446E-04
CGA:  32    -0.852282309820E+03   -0.28587E-03   -0.28538E-03  2280   0.115E-02   0.386E-04
CGA:  33    -0.852282598256E+03   -0.28844E-03   -0.28726E-03  2280   0.100E-02   0.242E-04
CGA:  34    -0.852282850206E+03   -0.25195E-03   -0.25176E-03  2280   0.104E-02   0.479E-05
CGA:  35    -0.852283070265E+03   -0.22006E-03   -0.22007E-03  2280   0.988E-03  -0.417E-05
CGA:  36    -0.852283296298E+03   -0.22603E-03   -0.22699E-03  2280   0.904E-03  -0.326E-04
CGA:  37    -0.852283520305E+03   -0.22401E-03   -0.22662E-03  2280   0.871E-03  -0.493E-04
CGA:  38    -0.852283719143E+03   -0.19884E-03   -0.20029E-03  2280   0.910E-03  -0.487E-04
CGA:  39    -0.852283893423E+03   -0.17428E-03   -0.17354E-03  2280   0.812E-03  -0.494E-04
CGA:  40    -0.852284055437E+03   -0.16201E-03   -0.16191E-03  2280   0.639E-03  -0.347E-04
CGA:  41    -0.852284197722E+03   -0.14228E-03   -0.14273E-03  2280   0.515E-03  -0.234E-04
SDA:  42    -0.852284299562E+03   -0.10184E-03   -0.10176E-03  2280   0.462E-03  -0.771E-05
CGA:  43    -0.852284414954E+03   -0.11539E-03   -0.11489E-03  2280   0.732E-03   0.142E-04
CGA:  44    -0.852284553473E+03   -0.13852E-03   -0.13927E-03  2280   0.316E-03   0.212E-04
CGA:  45    -0.852284655444E+03   -0.10197E-03   -0.10038E-03  2280   0.194E-03   0.169E-04
   1 F= -.85228466E+03 E0= -.85227712E+03  d E =-.150806E-01  mag=    24.0000

VASP's OUTCAR for state S1, positions and forces, with the atoms in the order O O O O O O O O O O O O O O O O O O O O O O O O O O O O O O O O Se Se Se Se Se Se Se Se Ba Ba Ba Ba Ba Ba Ba Ba Ba Ba Eu Eu Eu Eu:
 POSITION                                       TOTAL-FORCE (eV/Angst)
 -----------------------------------------------------------------------------------
     -1.62234      0.88705      5.88281        -0.003717     -0.001414     -0.002718
      2.88220      5.35993      5.99058        -0.005662     -0.002152     -0.003879
      2.15262      0.78747      5.71513         0.005662     -0.002152      0.003879
      6.65716      5.45950      5.82290         0.003717     -0.001414      0.002718
      6.83163      8.03890      3.49314        -0.000472      0.020546     -0.019677
      1.85810      2.93593      8.16761         0.000274     -0.007147      0.010312
      3.06856      3.00341      3.53702         0.002948     -0.004728     -0.006530
     -1.79454      7.96206      8.21560        -0.007414      0.019854      0.008425
      3.17672      7.50839      3.53811        -0.000274     -0.007147     -0.010312
     -1.79681      3.46644      8.21257         0.000472      0.020546      0.019677
      6.82936      3.38961      3.49012         0.007414      0.019854     -0.008425
      1.96625      7.57587      8.16869        -0.002948     -0.004728      0.006530
      4.30433      7.70175      9.34751         0.026360      0.006341      0.017881
      0.73049      3.12929      2.35820        -0.026360      0.006341     -0.017881
      4.24180      3.17525      9.23453         0.020946      0.012813      0.005886
      0.79302      7.74771      2.47119        -0.020946      0.012813     -0.005886
     -0.13069      8.05188     10.28234        -0.008411      0.014983      0.022802
      5.16551      3.47943      1.42337         0.008411      0.014983     -0.022802
     -0.16951      3.46688     10.33091         0.001253     -0.015843      0.021540
      5.20432      8.03933      1.37480        -0.001253     -0.015843     -0.021540
      6.68580      1.40138      1.81807        -0.015513      0.005311      0.011923
      2.38825      5.00422      9.68032        -0.018514      0.001196      0.028442
      2.64657      0.43177      2.02539         0.018514      0.001196     -0.028442
     -1.65099      5.97383      9.88764         0.015513      0.005311     -0.011923
      6.71307      5.98695      1.88854         0.020010     -0.005072      0.016599
      2.47882      0.43598      9.75419        -0.013737      0.008334      0.023356
      2.55599      5.00843      1.95152         0.013737      0.008334     -0.023356
     -1.67825      1.41450      9.81717        -0.020010     -0.005072     -0.016599
      0.28100      7.29580      5.73895        -0.014924      0.006134     -0.000831
      4.73919      8.10431      6.05732         0.018295     -0.006236     -0.000085
      4.75381      2.72334      5.96676         0.014924      0.006134      0.000831
      0.29562      3.53185      5.64839        -0.018295     -0.006236      0.000085
     -1.78120      3.11096      9.90864         0.013064      0.008858     -0.025306
      2.41571      7.88442      2.03733        -0.000621     -0.012547      0.028635
      2.67048      7.88617      9.71384        -0.003185     -0.013455     -0.027638
      6.79182      3.09113      1.78234         0.014060     -0.044122      0.031221
      2.61910      3.31197      9.66838         0.000621     -0.012547     -0.028635
      6.81602      7.68342      1.79708        -0.013064      0.008858      0.025306
     -1.75700      7.66358      9.92338        -0.014060     -0.044122     -0.031221
      2.36433      3.31371      1.99187         0.003185     -0.013455      0.027638
      4.86220      5.47482      7.92928         0.005644      0.002532      0.004894
      0.17262      0.90236      3.77643        -0.005644      0.002532     -0.004894
      4.98348      0.85715      7.99443         0.001977      0.003932     -0.013095
      0.05134      5.42960      3.71128        -0.001977      0.003932      0.013095
      0.59201      5.68702     11.69227        -0.005701      0.000876     -0.002888
      4.44281      1.11456      0.01344         0.005701      0.000876      0.002888
      0.32683      5.35834      7.71704         0.000472      0.000585     -0.016881
      4.70799      0.78588      3.98867        -0.000472      0.000585      0.016881
      0.32571      0.69634      7.80431         0.002982     -0.000043     -0.004748
      4.70911      5.26880      3.90140        -0.002982     -0.000043      0.004748
      2.51231      3.07804      5.86654         0.003115     -0.000046     -0.002792
      2.52251      7.65050      5.83917        -0.003115     -0.000046      0.002792
     -1.91680      3.15281      5.86135        -0.001488      0.000510     -0.002348
      6.95162      7.72526      5.84437         0.001488      0.000510      0.002348
 -----------------------------------------------------------------------------------
    total drift:                               -0.000002      0.009998     -0.000004
